# A search for the voltage window for F2-1: Ge2Bi3Sb3F32

Its self-consistent runs, the preliminary ones and those for corrections included. Energies and band edges depend on the cutoff and k-points, and different programs and functionals share no zero
| Program | Functional | Cutoff (eV) | Cell | Å³/atom | k-points | Energy (eV) | Pressure (GPa) | Largest force (eV/Å) |
| --- | --- | --- | --- | --- | --- | --- | --- | --- |
| VASP | r2scan+rvv10 (spin) | 500 | Sb4F20 | 16.117 | 7 | −214.91532 |  | 0.2556 |
| VASP | r2scan+rvv10 | 600 | Sb4F20 | 13.867 | 6 | −215.24905 | −0.118 | 0.0320 |
| VASP | r2scan+rvv10 | 600 | Sb4F20 | 13.797 | 6 | −215.25058 | 0.140 | 0.0032 |
| VASP | r2scan+rvv10 | 600 | Sb4F20 | 13.797 | 24 | −215.25056 | 0.412 | 0.0062 |
| VASP | r2scan+rvv10 (spin) | 500 | Bi2Ge2F14 | 14.236 | 8 | −229.93893 |  | 0.1703 |
| VASP | r2scan+rvv10 | 600 | Bi2Ge2F14 | 13.704 | 6 | −229.97059 | 0.041 | 0.0163 |
| VASP | r2scan+rvv10 | 600 | Bi2Ge2F14 | 13.704 | 28 | −229.97036 | 0.002 | 0.0164 |
| VASP | r2scan+rvv10 (spin) | 500 | Sb2Bi2F16 | 14.417 | 14 | −262.16200 |  | 0.1628 |
| VASP | r2scan+rvv10 | 600 | Sb2Bi2F16 | 14.295 | 7 | −262.17020 | 0.096 | 0.0370 |
| VASP | r2scan+rvv10 | 600 | Sb2Bi2F16 | 14.295 | 38 | −262.17056 | 0.316 | 0.0311 |
| VASP | r2scan+rvv10 (spin) | 500 | Sb1F5 | 14.772 | 11 | −53.83589 |  | 0.1006 |
| VASP | r2scan+rvv10 | 600 | Sb1F5 | 13.246 | 9 | −53.86921 | −0.037 | 0.0068 |
| VASP | r2scan+rvv10 | 600 | Sb1F5 | 13.246 | 42 | −53.87094 | 0.016 | 0.0086 |
| VASP | r2scan+rvv10 (spin) | 500 | Bi4F12 | 13.817 | 10 | −307.77685 |  | 0.0333 |
| VASP | r2scan+rvv10 | 600 | Bi4F12 | 13.250 | 9 | −307.81409 | −0.004 | 0.0356 |
| VASP | r2scan+rvv10 | 600 | Bi4F12 | 13.241 | 9 | −307.81111 | 0.091 | 0.0050 |
| VASP | r2scan+rvv10 | 600 | Bi4F12 | 13.241 | 24 | −307.81215 | 0.000 | 0.0053 |
| VASP | r2scan+rvv10 (spin) | 500 | Sb2F6 | 16.070 | 14 | −87.51770 |  | 0.1618 |
| VASP | r2scan+rvv10 | 600 | Sb2F6 | 15.511 | 12 | −87.50099 | 0.108 | 0.0140 |
| VASP | r2scan+rvv10 | 600 | Sb2F6 | 15.511 | 40 | −87.50166 | 0.022 | 0.0201 |
| VASP | r2scan+rvv10 (spin) | 500 | Li1Sb1F6 | 12.727 | 14 | −68.33746 |  | 0.0901 |
| VASP | r2scan+rvv10 | 600 | Li1Sb1F6 | 12.083 | 6 | −68.34947 | 0.024 | 0.0072 |
| VASP | r2scan+rvv10 | 600 | Li1Sb1F6 | 12.083 | 40 | −68.35069 | −0.005 | 0.0076 |
| VASP | r2scan+rvv10 (spin) | 500 | Sb8F28 | 15.848 | 6 | −371.42206 |  | 0.1195 |
| VASP | r2scan+rvv10 | 600 | Sb8F28 | 14.776 | 4 | −371.53667 | −0.013 | 0.0128 |
| VASP | r2scan+rvv10 | 600 | Sb8F28 | 14.776 | 17 | −371.53502 | 0.044 | 0.0122 |
| VASP | r2scan+rvv10 (spin) | 500 | Li4Ge2F12 | 10.083 | 9 | −130.85575 |  | 0.1045 |
| VASP | r2scan+rvv10 | 600 | Li4Ge2F12 | 9.956 | 6 | −130.85675 | −0.034 | 0.0330 |
| VASP | r2scan+rvv10 | 600 | Li4Ge2F12 | 9.956 | 24 | −130.85762 | −0.227 | 0.0330 |
